# Powder patterns and thermal motion: TbPrHf2F14, polymorph F1

DFT here is VASP in r²SCAN+rVV10.

The nominal charges in TbPrHf2F14 are Tb +3, Pr +3, Hf +4 and F -1.

Conventional cell of ordering F1-2 at 300 K, from DFT's static cell and the learned potential's expansion by zero-point and thermal motion together
Polymorph F1 is an ensemble of orderings. Patterns were simulated for ordering F1-2 (P-1, 36 atoms), ordering F1-1 (P2_1, 36 atoms) and ordering S4 (Pc, 36 atoms), which stand for 68%, 26% and 5% of its weight at 300 K, each for itself and for any uncalculated orderings that are assigned to it. The drawn pattern is their sum with those weights. Each is a periodic ordering, so disorder within a crystal isn't included. The tables here are for ordering F1-2 alone.
| Space group | a (Å) | b | c | α (°) | β | γ |
| --- | --- | --- | --- | --- | --- | --- |
| P-1 | 5.665 | 9.104 | 11.348 | 72.9 | 89.9 | 89.9 |

Its highest X-ray peaks from 2θ = 3.1° to 70°, simulated for a wavelength of 1.5406 Å and lines 0.12° wide, each given by the reflection that adds the most at its top, and how far the learned potential's own cell would shift that
| h k l | d (Å) | 2θ (°) | Peak's height (highest = 100) | Shift in 2θ (°) |
| --- | --- | --- | --- | --- |
| 1 −1 1 | 4.113 | 21.59 | 100 | −0.10 |
| 0 2 2 | 4.020 | 22.09 | 43 | −0.07 |
| 1 2 0 | 3.451 | 25.79 | 17 | −0.13 |
| 1 1 3 | 3.131 | 28.48 | 29 | −0.09 |
| 2 0 0 | 2.833 | 31.56 | 17 | −0.28 |
| 1 2 −4 | 1.924 | 47.21 | 22 | −0.06 |

Mean square displacements in ordering F1-2 at 300 K, in the learned potential (Å²)
| F | Pr | Tb | Hf |
| --- | --- | --- | --- |
| 0.0174 | 0.0065 | 0.0064 | 0.0065 |

Limits and warnings
Texture, absorption, anomalous scattering and diffuse scattering are left out.
Each ordering is periodic, so lines that come only from its order would be weaker, broader or absent in a disordered sample.
With the force constants interpolated between the supercell's own wave vectors, ordering F1-2 has imaginary modes down to 0.09i THz, which are left out of any sum that meets them. At q = (−1/18, −1/18, 1/9) in the conventional cell's reciprocal axes, interpolation gives 0.08i THz, and a supercell that holds that wave vector gives 0.31 THz. So that mode is an artefact of the interpolation.
With the force constants interpolated between the supercell's own wave vectors, ordering F1-1 has imaginary modes down to 0.09i THz, which are left out of any sum that meets them. At q = (−1/18, 1/18, −1/9) in the conventional cell's reciprocal axes, interpolation gives 0.09i THz, and a supercell that holds that wave vector gives 0.31 THz. So that mode is an artefact of the interpolation.
With the force constants interpolated between the supercell's own wave vectors, ordering S4 has imaginary modes down to 0.13i THz, which are left out of any sum that meets them. At q = (1/19, 1/19, −3/19) in the conventional cell's reciprocal axes, interpolation gives 0.13i THz, and a supercell that holds that wave vector gives 0.29 THz. So that mode is an artefact of the interpolation.
No separate long-range electric term is added to the phonons, so the splitting of longitudinal from transverse optical modes is missing at Γ and rough near it.
